# Charges and bonding: Cs2KZn6H12Au3N6O30, polymorph S22

Calculated with VASP (r²SCAN+rVV10, r²SCAN and HSE06).

The nominal charges in Cs2KZn6H12Au3N6O30 are Cs +1, K +1, Zn +2, H +1, Au +1, N +5 and O -2.

Charges and bonding of Cs2KZn6H12Au3N6O30 in polymorph S22
Structure: S22 (P1), 60 atoms
Method: Bader basins of the density in r²SCAN with rVV10, by critic2

Bader charges (e) and basin volumes (Å³), as each element's mean (± is the change with lighter settings and to HSE06, and at least 0.01)
Cs: +0.92 ± 0.01, nominal charge +1, volume 35.1
K: +0.89 ± 0.01, nominal charge +1, volume 21.2
Zn: +1.34 ± 0.02, nominal charge +2, volume 10.5, sites from +1.30 to +1.37
H: +0.65 ± 0.01, nominal charge +1, volume 1.8, sites from +0.62 to +0.67
Au: +0.42 ± 0.02, nominal charge +1, volume 26.1, sites from +0.37 to +0.46
N: +0.96 ± 0.02, nominal charge +5, volume 5.5, sites from +0.95 to +0.97
O: -0.85 ± 0.01, nominal charge -2, volume 15.2, sites from -1.31 to -0.54
Nominal charges are assumed with the formula, for every polymorph alike, and need not be this structure's oxidation states

Hirshfeld charges (e), as each element's mean
Cs +0.27, K +0.24, Zn +0.41, H +0.09, Au +0.20, N +0.27, O -0.22

Least density on the line between neighbours (e/Å³), as a mean, with their mean distance and the ELF there
N–O: 3.27 at 1.25 Å, ELF 0.86
H–O: 2.34 at 0.98 Å, ELF 0.97
Au–O: 0.79 at 2.04 Å, ELF 0.24
Zn–O: 0.56 at 2.01 Å, ELF 0.18
Au–Au: 0.26 at 2.92 Å, ELF 0.17
Zn–Au: 0.13 at 3.05 Å, ELF 0.11
K–O: 0.09 at 2.81 Å, ELF 0.03
Cs–O: 0.08 at 3.15 Å, ELF 0.04

Range of the smooth density's electrostatic energy at the nuclei, among each element's sites (eV; not core levels: no exchange, correlation or one-centre terms)
Cs 0.14, K 0.00, Zn 0.38, H 1.01, Au 0.33, N 0.88, O 2.37

Wall time and hardware
Rough PBE steps, only to start the orbitals (for the charges), in VASP at 600 eV, 60 atoms of S22 (P1), 10 k-points, 244 bands: 561 s on 16 CPU cores (AMD EPYC)
r²SCAN+rVV10, self-consistent (for the charges), in VASP at 600 eV, 60 atoms of S22 (P1), 10 k-points, 244 bands: 773 s on 16 CPU cores (AMD EPYC)
r²SCAN+rVV10, ELF of converged orbitals (for the charges), in VASP at 600 eV, 60 atoms of S22 (P1), 10 k-points, 244 bands: 22 s on 16 CPU cores (AMD EPYC)
Rough PBE steps, only to start the orbitals (for the charges' error bars), in VASP at 500 eV, 60 atoms of S22 (P1), 4 k-points, 243 bands: 210 s on 16 CPU cores (AMD EPYC)
r²SCAN, self-consistent (for the charges' error bars), in VASP at 500 eV, 60 atoms of S22 (P1), 4 k-points, 243 bands: 225 s on 16 CPU cores (AMD EPYC)
HSE06, self-consistent from converged r²SCAN orbitals (for the charges' error bars), in VASP at 500 eV, 60 atoms of S22 (P1), 4 k-points, 204 bands: 2931 s on 16 CPU cores (AMD EPYC)
Bader basins in critic2, 60 atoms of S22 (P1), grid 144×144×200: 18.1 s with 16 CPU threads (AMD EPYC)
Hirshfeld charges in critic2, 60 atoms of S22 (P1), grid 144×144×200: 48.6 s with 16 CPU threads (AMD EPYC)
